# Excerpts of the DFT runs: Ga3CoCl6

Calculated with VASP (r²SCAN+rVV10).

The nominal charges in Ga3CoCl6 are Ga +1, Co +3 and Cl -1.

VASP, the last line of OSZICAR for every state that had DFT:
polymorph S1, state S1, 10 atoms: 1 F= -.92100597E+02 E0= -.92100597E+02  d E =-.807697E-19
    E0 / atoms = -92.10060 / 10 = -9.21006 eV
polymorph F2, state F2-1, 40 atoms: 1 F= -.36785275E+03 E0= -.36785275E+03  d E =-.265269E-13  mag=     6.0000
    E0 / atoms = -367.85275 / 40 = -9.19632 eV
polymorph F1, state F1-1, 40 atoms: 1 F= -.36784026E+03 E0= -.36784026E+03  d E =-.942109E-19  mag=     6.0000
    E0 / atoms = -367.84026 / 40 = -9.19601 eV
polymorph S8, state S8, 40 atoms: 1 F= -.36782092E+03 E0= -.36782092E+03  d E =-.129844E-17  mag=     6.0001
    E0 / atoms = -367.82092 / 40 = -9.19552 eV
polymorph S8, state F3-1, 40 atoms: 1 F= -.36774388E+03 E0= -.36774388E+03  d E =-.110493E-16  mag=     6.0003
    E0 / atoms = -367.74388 / 40 = -9.19360 eV
polymorph S28, state S28, 40 atoms: 1 F= -.36767854E+03 E0= -.36767854E+03  d E =-.218618E-13  mag=     6.0000
    E0 / atoms = -367.67854 / 40 = -9.19196 eV
polymorph S22, state S22, 40 atoms: 1 F= -.36767607E+03 E0= -.36767607E+03  d E =-.214367E-17  mag=     6.0000
    E0 / atoms = -367.67607 / 40 = -9.19190 eV
polymorph S26, state S26, 40 atoms: 1 F= -.36756400E+03 E0= -.36756400E+03  d E =-.203091E-20  mag=     6.0000
    E0 / atoms = -367.56400 / 40 = -9.18910 eV
polymorph S24, state S24, 40 atoms: 1 F= -.36755552E+03 E0= -.36755552E+03  d E =-.370448E-19  mag=     6.0000
    E0 / atoms = -367.55552 / 40 = -9.18889 eV
polymorph S24, state S128, 40 atoms: 1 F= -.36749694E+03 E0= -.36749694E+03  d E =-.236257E-82  mag=     6.0002
    E0 / atoms = -367.49694 / 40 = -9.18742 eV
polymorph S728, state S728, 10 atoms: 1 F= -.91781375E+02 E0= -.91781375E+02  d E =-.558948E-16
    E0 / atoms = -91.78137 / 10 = -9.17814 eV
polymorph S48, state S48, 30 atoms: 1 F= -.27523665E+03 E0= -.27523665E+03  d E =-.480791E-25  mag=     6.0000
    E0 / atoms = -275.23665 / 30 = -9.17455 eV
polymorph S299, state S299, 30 atoms: 1 F= -.27511206E+03 E0= -.27511206E+03  d E =-.168989E-26  mag=     6.0000
    E0 / atoms = -275.11206 / 30 = -9.17040 eV
polymorph S228, state S228, 30 atoms: 1 F= -.27502395E+03 E0= -.27502395E+03  d E =-.366609E-24  mag=     6.0000
    E0 / atoms = -275.02395 / 30 = -9.16746 eV
polymorph S193, state S193, 30 atoms: 1 F= -.27500715E+03 E0= -.27500715E+03  d E =-.124326E-17  mag=     6.0000
    E0 / atoms = -275.00715 / 30 = -9.16691 eV
polymorph S447, state S447, 30 atoms: 1 F= -.27495462E+03 E0= -.27495462E+03  d E =-.110060E-21  mag=     6.0000
    E0 / atoms = -274.95462 / 30 = -9.16515 eV
polymorph F1, state F1-SQS, 40 atoms: 1 F= -.36321851E+03 E0= -.36321851E+03  d E =-.769056E-11  mag=     8.0000
    E0 / atoms = -363.21851 / 40 = -9.08046 eV

VASP's OSZICAR for state S1:
       N       E                     dE             d eps       ncg     rms          rms(c)
DAV:   1    -0.928219361195E+02   -0.92822E+02   -0.38704E+00  2816   0.431E+01    0.909E+00
DAV:   2    -0.983656568232E+02   -0.55437E+01   -0.24728E+01  2768   0.239E+02    0.285E+01
DAV:   3    -0.919063040320E+02    0.64594E+01   -0.14536E+01  2864   0.847E+01    0.178E+00
DAV:   4    -0.920913075329E+02   -0.18500E+00   -0.88855E-01  2992   0.467E+00    0.264E+00
DAV:   5    -0.920997032677E+02   -0.83957E-02   -0.83771E-02  3480   0.132E+00    0.360E+00
DAV:   6    -0.920961506775E+02    0.35526E-02   -0.17632E-02  3240   0.268E+00    0.434E+00
DAV:   7    -0.920977048689E+02   -0.15542E-02   -0.20076E-02  3352   0.192E+00    0.666E+00
DAV:   8    -0.920900517835E+02    0.76531E-02   -0.90871E-03  2768   0.859E-01    0.770E+00
DAV:   9    -0.920840975314E+02    0.59543E-02   -0.63140E-03  3576   0.277E-01    0.776E+00
DAV:  10    -0.920829844610E+02    0.11131E-02   -0.10568E-03  2640   0.132E-01    0.780E+00
DAV:  11    -0.920852704023E+02   -0.22859E-02   -0.10009E-04  2536   0.120E-01    0.760E+00
DAV:  12    -0.915355919108E+02    0.54968E+00   -0.35361E+00  2856   0.525E+00    0.149E+01
DAV:  13    -0.915925077131E+02   -0.56916E-01   -0.35780E-01  2728   0.323E+00    0.150E+01
DAV:  14    -0.916086720802E+02   -0.16164E-01   -0.23729E-02  2976   0.839E-01    0.151E+01
DAV:  15    -0.916283156989E+02   -0.19644E-01   -0.14287E-03  2872   0.253E-01    0.150E+01
DAV:  16    -0.916196339616E+02    0.86817E-02   -0.33060E-04  2936   0.836E-02    0.151E+01
DAV:  17    -0.916265253341E+02   -0.68914E-02   -0.10865E-04  2760   0.565E-02    0.150E+01
DAV:  18    -0.916061649085E+02    0.20360E-01   -0.21209E-03  3032   0.381E-01    0.152E+01
DAV:  19    -0.915578905147E+02    0.48274E-01   -0.44260E-03  2976   0.368E-01    0.157E+01
DAV:  20    -0.915345328402E+02    0.23358E-01   -0.20417E-03  3464   0.193E-01    0.160E+01
DAV:  21    -0.915341023236E+02    0.43052E-03   -0.49877E-05  2528   0.605E-02    0.160E+01
DAV:  22    -0.916318490795E+02   -0.97747E-01   -0.27608E-02  3096   0.117E+00    0.150E+01
DAV:  23    -0.916920666291E+02   -0.60218E-01   -0.13184E-02  3528   0.638E-01    0.140E+01
DAV:  24    -0.916640821268E+02    0.27985E-01   -0.40893E-03  3208   0.574E-01    0.146E+01
DAV:  25    -0.916837762627E+02   -0.19694E-01   -0.44879E-03  3312   0.404E-01    0.145E+01
DAV:  26    -0.916607327104E+02    0.23044E-01   -0.21784E-03  2904   0.240E-01    0.146E+01
DAV:  27    -0.916051747079E+02    0.55558E-01   -0.14070E-02  2848   0.374E-01    0.153E+01
DAV:  28    -0.917169012059E+02   -0.11173E+00   -0.38658E-02  3120   0.685E-01    0.142E+01
DAV:  29    -0.917959074950E+02   -0.79006E-01   -0.41569E-02  3472   0.657E-01    0.131E+01
DAV:  30    -0.920782019696E+02   -0.28229E+00   -0.94444E-01  3392   0.253E+00    0.961E+00
DAV:  31    -0.920932374055E+02   -0.15035E-01   -0.97598E-02  2656   0.169E+00    0.889E+00
DAV:  32    -0.920967244686E+02   -0.34871E-02   -0.32243E-02  3472   0.636E-01    0.919E+00
DAV:  33    -0.921003775291E+02   -0.36531E-02   -0.96764E-03  3480   0.611E-01    0.778E+00
DAV:  34    -0.921012026439E+02   -0.82511E-03   -0.39392E-03  3528   0.251E-01    0.678E+00
DAV:  35    -0.921010855197E+02    0.11712E-03   -0.56244E-03  3056   0.108E+00    0.307E+00
DAV:  36    -0.921014070736E+02   -0.32155E-03   -0.66689E-03  3128   0.122E+00    0.131E+00
DAV:  37    -0.921022631127E+02   -0.85604E-03   -0.33034E-03  3480   0.493E-01    0.213E+00
DAV:  38    -0.921020984890E+02    0.16462E-03   -0.24638E-03  3192   0.520E-01    0.220E+00
DAV:  39    -0.921015298013E+02    0.56869E-03   -0.77197E-04  3152   0.202E-01    0.171E+00
DAV:  40    -0.921016773266E+02   -0.14753E-03   -0.14592E-04  3360   0.108E-01    0.185E+00
DAV:  41    -0.921011919672E+02    0.48536E-03   -0.38430E-04  2680   0.321E-01    0.140E+00
DAV:  42    -0.921007293252E+02    0.46264E-03   -0.18372E-04  3384   0.135E-01    0.959E-01
DAV:  43    -0.921005884855E+02    0.14084E-03   -0.34851E-05  2496   0.575E-02    0.754E-01
DAV:  44    -0.921005830877E+02    0.53978E-05   -0.19125E-05  2304   0.552E-02    0.693E-01
DAV:  45    -0.921005643030E+02    0.18785E-04   -0.12388E-05  1944   0.461E-02    0.608E-01
DAV:  46    -0.921005683465E+02   -0.40435E-05   -0.42731E-06  1584   0.249E-02    0.551E-01
DAV:  47    -0.921005611508E+02    0.71957E-05   -0.14569E-06  1504   0.333E-02    0.515E-01
DAV:  48    -0.921005538501E+02    0.73007E-05   -0.10658E-06  1480   0.142E-02    0.498E-01
DAV:  49    -0.921005612220E+02   -0.73719E-05   -0.58160E-07  1512   0.241E-02    0.491E-01
DAV:  50    -0.921005979519E+02   -0.36730E-04   -0.61872E-07  1464   0.121E-02    0.488E-01
DAV:  51    -0.921005969325E+02    0.10194E-05   -0.40457E-07  1416   0.185E-02
   1 F= -.92100597E+02 E0= -.92100597E+02  d E =-.807697E-19

VASP's OUTCAR for state S1, positions and forces, with the atoms in the order Cl Cl Cl Cl Cl Cl Co Ga Ga Ga:
 POSITION                                       TOTAL-FORCE (eV/Angst)
 -----------------------------------------------------------------------------------
     -1.99596     -0.17871      5.75437        -0.002513      0.004561     -0.004791
      1.15275     -1.63920      5.75437        -0.002694     -0.004457     -0.004791
      0.84321      1.81791      5.75437         0.005207     -0.000104     -0.004791
     -0.60285     -1.77010      2.70988        -0.007600      0.008816     -0.000433
      1.83437      0.36297      2.70988        -0.003835     -0.010990     -0.000433
     -1.23153      1.40713      2.70988         0.011435      0.002173     -0.000433
     -0.00000      0.00000      1.31741         0.000000     -0.000000     -0.020217
      0.54937     -3.74621      2.65362        -0.005312     -0.018533      0.011963
      2.96963      2.34887      2.65362         0.018706      0.004666      0.011963
     -3.51900      1.39734      2.65362        -0.013394      0.013866      0.011963
 -----------------------------------------------------------------------------------
    total drift:                               -0.000000      0.000001      0.041998
